# A search for hops corrected by DFT for F3-1: Ba5MgZnFeAgBr18

Its self-consistent runs
| Program | Functional | Cutoff (eV) | Cell | Å³/atom | k-points | Energy (eV) | Pressure (GPa) | Largest force (eV/Å) |
| --- | --- | --- | --- | --- | --- | --- | --- | --- |
| VASP | r2scan+rvv10 (spin, charge +1) | 600 | Ag3Ba10Mg2Zn2Fe2Br36 | 30.298 | 1 | −956.35398 | −0.587 | 0.4081 |
| VASP | r2scan+rvv10 (spin, charge +1) | 600 | Ag3Ba10Mg2Zn2Fe2Br36 | 30.298 | 1 | −956.45447 | −0.357 | 0.2179 |
| VASP | r2scan+rvv10 (spin, charge +1) | 600 | Ag3Ba10Mg2Zn2Fe2Br36 | 30.298 | 1 | −956.31821 | −0.574 | 0.4051 |
| VASP | r2scan+rvv10 (spin, charge +1) | 600 | Ag3Ba10Mg2Zn2Fe2Br36 | 30.298 | 1 | −956.41533 | −0.356 | 0.1694 |
| VASP | r2scan+rvv10 (spin, charge +1) | 600 | Ag3Ba10Mg2Zn2Fe2Br36 | 30.298 | 1 | −956.25153 | −0.605 | 0.3588 |
| VASP | r2scan+rvv10 (spin, charge +1) | 600 | Ag3Ba10Mg2Zn2Fe2Br36 | 30.298 | 1 | −956.34385 | −0.403 | 0.0968 |
| VASP | r2scan+rvv10 (spin, charge +1) | 600 | Ag3Ba10Mg2Zn2Fe2Br36 | 30.298 | 1 | −956.13655 | −0.572 | 0.2928 |
| VASP | r2scan+rvv10 (spin, charge +1) | 600 | Ag3Ba10Mg2Zn2Fe2Br36 | 30.298 | 1 | −956.22643 | −0.485 | 0.1088 |
| VASP | r2scan+rvv10 (spin, charge +1) | 600 | Ag3Ba10Mg2Zn2Fe2Br36 | 30.298 | 1 | −955.92188 | −0.579 | 0.3427 |
| VASP | r2scan+rvv10 (spin, charge +1) | 600 | Ag3Ba10Mg2Zn2Fe2Br36 | 30.298 | 1 | −956.02377 | −0.529 | 0.0909 |
| VASP | r2scan+rvv10 (spin, charge +1) | 600 | Ag3Ba10Mg2Zn2Fe2Br36 | 30.298 | 1 | −956.22239 | −0.640 | 0.3783 |
| VASP | r2scan+rvv10 (spin, charge +1) | 600 | Ag3Ba10Mg2Zn2Fe2Br36 | 30.298 | 1 | −956.31382 | −0.458 | 0.0712 |
| VASP | r2scan+rvv10 (spin, charge +1) | 600 | Ag3Ba10Mg2Zn2Fe2Br36 | 30.298 | 1 | −955.96034 | −0.569 | 0.3027 |
| VASP | r2scan+rvv10 (spin, charge +1) | 600 | Ag3Ba10Mg2Zn2Fe2Br36 | 30.298 | 1 | −956.06834 | −0.509 | 0.0799 |
| VASP | r2scan+rvv10 (spin, charge +1) | 600 | Ag3Ba10Mg2Zn2Fe2Br36 | 30.298 | 1 | −955.87136 | −0.631 | 0.3504 |
| VASP | r2scan+rvv10 (spin, charge +1) | 600 | Ag3Ba10Mg2Zn2Fe2Br36 | 30.298 | 1 | −955.97107 | −0.404 | 0.1315 |
| VASP | r2scan+rvv10 (spin, charge +1) | 600 | Ag3Ba10Mg2Zn2Fe2Br36 | 30.298 | 1 | −955.86512 | −0.615 | 0.3357 |
| VASP | r2scan+rvv10 (spin, charge +1) | 600 | Ag3Ba10Mg2Zn2Fe2Br36 | 30.298 | 1 | −955.96934 | −0.386 | 0.1989 |
